# Tests for magnetic moments: Ta4Se3O19

The nominal charges in Ta4Se3O19 are Ta +5, Se +6 and O -2.

Our DFT code, spin-polarised r²SCAN, polymorph S10, seeded moments: parallel (some lines and columns)
Crystal: 52 atoms, lattice volume = 738.235 Å³
Starting moments: Σ|m| = 3.45 μB on 4 of 52 sites
SCF iter   1: F=-133751.838906 eV  dr2=3.57e2  M=0.459 μB ∫|m|=0.746 μB
SCF iter   2: F=-133896.762325 eV  dr2=1.71e2  M=-0.004 μB ∫|m|=0.276 μB
SCF iter  10: F=-134029.224313 eV  dr2=1.62e-1  M=4.000 μB ∫|m|=4.176 μB
SCF iter  19: F=-134029.304661 eV  dr2=1.65e-6  M=4.000 μB ∫|m|=4.168 μB
SCF converged after 19 iterations
Magnetization: 4.0000 μB (216.0000 up, 212.0000 down)
Absolute magnetization: 4.1713 μB (∫|ρ↑−ρ↓|, with the PAW one-centre terms)
E sigma→0 (E₀):  -134029.304661 eV

Our DFT code, spin-polarised r²SCAN, polymorph S11, seeded moments: parallel (some lines and columns)
Crystal: 52 atoms, lattice volume = 716.991 Å³
Starting moments: Σ|m| = 3.44 μB on 4 of 52 sites
SCF iter   1: F=-133821.341868 eV  dr2=2.85e2  M=0.167 μB ∫|m|=0.520 μB
SCF iter   2: F=-133901.500772 eV  dr2=1.65e2  M=-0.003 μB ∫|m|=0.258 μB
SCF iter  11: F=-134029.015437 eV  dr2=2.23e-1  M=4.000 μB ∫|m|=4.176 μB
SCF iter  20: F=-134029.129181 eV  dr2=2.33e-6  M=4.000 μB ∫|m|=4.167 μB
SCF converged after 20 iterations
Magnetization: 4.0000 μB (216.0000 up, 212.0000 down)
Absolute magnetization: 4.1707 μB (∫|ρ↑−ρ↓|, with the PAW one-centre terms)
E sigma→0 (E₀):  -134029.129181 eV

Our DFT code, spin-polarised r²SCAN, polymorph S19, seeded moments: parallel (some lines and columns)
Crystal: 52 atoms, lattice volume = 725.041 Å³
Starting moments: Σ|m| = 3.44 μB on 4 of 52 sites
SCF iter   1: F=-133825.508642 eV  dr2=2.80e2  M=0.242 μB ∫|m|=0.547 μB
SCF iter   2: F=-133903.058007 eV  dr2=1.64e2  M=0.012 μB ∫|m|=0.253 μB
SCF iter  10: F=-134029.012337 eV  dr2=2.05e-2  M=4.000 μB ∫|m|=4.166 μB
SCF iter  18: F=-134029.019092 eV  dr2=7.81e-7  M=4.000 μB ∫|m|=4.164 μB
SCF converged after 18 iterations
Magnetization: 4.0000 μB (216.0000 up, 212.0000 down)
Absolute magnetization: 4.1681 μB (∫|ρ↑−ρ↓|, with the PAW one-centre terms)
E sigma→0 (E₀):  -134029.019092 eV

Our DFT code, spin-polarised r²SCAN, polymorph S2, seeded moments: parallel (some lines and columns)
Crystal: 52 atoms, lattice volume = 714.412 Å³
Starting moments: Σ|m| = 3.43 μB on 4 of 52 sites
SCF iter   1: F=-133887.610688 eV  dr2=2.08e2  M=0.041 μB ∫|m|=0.352 μB
SCF iter   2: F=-133929.492076 eV  dr2=1.30e2  M=0.052 μB ∫|m|=0.265 μB
SCF iter  11: F=-134029.704509 eV  dr2=7.82e-2  M=4.000 μB ∫|m|=4.177 μB
SCF iter  20: F=-134029.741335 eV  dr2=8.27e-7  M=4.000 μB ∫|m|=4.173 μB
SCF converged after 20 iterations
Magnetization: 4.0000 μB (216.0000 up, 212.0000 down)
Absolute magnetization: 4.1767 μB (∫|ρ↑−ρ↓|, with the PAW one-centre terms)
E sigma→0 (E₀):  -134029.741335 eV

Our DFT code, spin-polarised r²SCAN, polymorph S28, seeded moments: parallel (some lines and columns)
Crystal: 52 atoms, lattice volume = 738.650 Å³
Starting moments: Σ|m| = 3.44 μB on 4 of 52 sites
SCF iter   1: F=-133752.501162 eV  dr2=3.56e2  M=0.440 μB ∫|m|=0.735 μB
SCF iter   2: F=-133898.257378 eV  dr2=1.70e2  M=-0.005 μB ∫|m|=0.278 μB
SCF iter  10: F=-134028.943168 eV  dr2=1.59e-1  M=4.000 μB ∫|m|=4.175 μB
SCF iter  19: F=-134029.022497 eV  dr2=1.71e-6  M=4.000 μB ∫|m|=4.166 μB
SCF converged after 19 iterations
Magnetization: 4.0000 μB (216.0000 up, 212.0000 down)
Absolute magnetization: 4.1699 μB (∫|ρ↑−ρ↓|, with the PAW one-centre terms)
E sigma→0 (E₀):  -134029.022497 eV

Our DFT code, spin-polarised r²SCAN, polymorph S3, seeded moments: parallel (some lines and columns)
Crystal: 26 atoms, lattice volume = 358.551 Å³
Starting moments: Σ|m| = 1.72 μB on 2 of 26 sites
SCF iter   1: F=-66942.950096 eV  dr2=1.05e2  M=0.019 μB ∫|m|=0.174 μB
SCF iter   2: F=-66963.759418 eV  dr2=6.69e1  M=0.015 μB ∫|m|=0.124 μB
SCF iter  10: F=-67014.854325 eV  dr2=2.50e-2  M=2.000 μB ∫|m|=2.087 μB
SCF iter  18: F=-67014.865576 eV  dr2=9.04e-7  M=2.000 μB ∫|m|=2.084 μB
SCF converged after 18 iterations
Magnetization: 2.0000 μB (108.0000 up, 106.0000 down)
Absolute magnetization: 2.0855 μB (∫|ρ↑−ρ↓|, with the PAW one-centre terms)
E sigma→0 (E₀):  -67014.865576 eV

Our DFT code, spin-polarised r²SCAN, polymorph S38, seeded moments: parallel (some lines and columns)
Crystal: 26 atoms, lattice volume = 377.472 Å³
Starting moments: Σ|m| = 1.74 μB on 2 of 26 sites
SCF iter   1: F=-66926.550716 eV  dr2=1.26e2  M=0.014 μB ∫|m|=0.177 μB
SCF iter   2: F=-66950.037470 eV  dr2=8.41e1  M=0.005 μB ∫|m|=0.120 μB
SCF iter  11: F=-67014.440040 eV  dr2=6.29e-2  M=2.000 μB ∫|m|=2.087 μB
SCF iter  21: F=-67014.459795 eV  dr2=4.43e-7  M=2.000 μB ∫|m|=2.084 μB
SCF converged after 21 iterations
Magnetization: 2.0000 μB (108.0000 up, 106.0000 down)
Absolute magnetization: 2.0856 μB (∫|ρ↑−ρ↓|, with the PAW one-centre terms)
E sigma→0 (E₀):  -67014.459795 eV

Our DFT code, spin-polarised r²SCAN, polymorph S4, seeded moments: parallel (some lines and columns)
Crystal: 26 atoms, lattice volume = 376.181 Å³
Starting moments: Σ|m| = 26 μB on 26 of 26 sites
SCF iter   1: F=-66987.763774 eV  dr2=5.10e1  M=0.001 μB ∫|m|=4.116 μB
SCF iter   2: F=-67006.408459 eV  dr2=1.72e1  M=0.000 μB ∫|m|=3.001 μB
SCF iter  10: F=-67014.567703 eV  dr2=6.37e-5  M=0.000 μB ∫|m|=0.184 μB
SCF iter  18: F=-67014.568888 eV  dr2=7.32e-10  M=0.000 μB ∫|m|=0.000 μB
SCF converged after 18 iterations
Magnetization: 0.0000 μB (107.0000 up, 107.0000 down)
Absolute magnetization: 0.0000 μB (∫|ρ↑−ρ↓|, with the PAW one-centre terms)
E sigma→0 (E₀):  -67014.568888 eV

Our DFT code, spin-polarised r²SCAN, polymorph S4, seeded moments: opposed 1 (some lines and columns)
Crystal: 26 atoms, lattice volume = 376.181 Å³
Starting moments: Σ|m| = 26 μB on 26 of 26 sites
SCF iter   1: F=-66986.172587 eV  dr2=5.15e1  M=0.000 μB ∫|m|=5.211 μB
SCF iter   2: F=-67005.910089 eV  dr2=1.72e1  M=0.000 μB ∫|m|=4.091 μB
SCF iter  11: F=-67014.568848 eV  dr2=2.24e-5  M=0.000 μB ∫|m|=0.020 μB
SCF iter  20: F=-67014.568888 eV  dr2=9.06e-11  M=0.000 μB ∫|m|=0.000 μB
SCF converged after 20 iterations
Magnetization: 0.0000 μB (107.0000 up, 107.0000 down)
Absolute magnetization: 0.0000 μB (∫|ρ↑−ρ↓|, with the PAW one-centre terms)
E sigma→0 (E₀):  -67014.568888 eV

Our DFT code, spin-polarised r²SCAN, polymorph S4, seeded moments: opposed 2 (some lines and columns)
Crystal: 26 atoms, lattice volume = 376.181 Å³
Starting moments: Σ|m| = 26 μB on 26 of 26 sites
SCF iter   1: F=-66986.566189 eV  dr2=5.12e1  M=0.000 μB ∫|m|=4.909 μB
SCF iter   2: F=-67005.969813 eV  dr2=1.72e1  M=0.000 μB ∫|m|=3.877 μB
SCF iter  11: F=-67014.568842 eV  dr2=2.56e-5  M=0.000 μB ∫|m|=0.020 μB
SCF iter  20: F=-67014.568888 eV  dr2=6.70e-11  M=0.000 μB ∫|m|=0.000 μB
SCF converged after 20 iterations
Magnetization: 0.0000 μB (107.0000 up, 107.0000 down)
Absolute magnetization: 0.0000 μB (∫|ρ↑−ρ↓|, with the PAW one-centre terms)
E sigma→0 (E₀):  -67014.568888 eV

Our DFT code, spin-polarised r²SCAN, polymorph S5, seeded moments: parallel (some lines and columns)
Crystal: 52 atoms, lattice volume = 707.094 Å³
Starting moments: Σ|m| = 3.41 μB on 4 of 52 sites
SCF iter   1: F=-133883.063679 eV  dr2=2.13e2  M=0.029 μB ∫|m|=0.365 μB
SCF iter   2: F=-134014.688066 eV  dr2=3.30e1  M=4.000 μB ∫|m|=4.018 μB
SCF iter   8: F=-134029.463055 eV  dr2=9.11e-3  M=4.000 μB ∫|m|=4.201 μB
SCF iter  15: F=-134029.468246 eV  dr2=1.23e-6  M=4.000 μB ∫|m|=4.199 μB
SCF converged after 15 iterations
Magnetization: 4.0000 μB (216.0000 up, 212.0000 down)
Absolute magnetization: 4.2029 μB (∫|ρ↑−ρ↓|, with the PAW one-centre terms)
E sigma→0 (E₀):  -134029.468246 eV

Our DFT code, spin-polarised r²SCAN, polymorph S6, seeded moments: parallel (some lines and columns)
Crystal: 26 atoms, lattice volume = 376.846 Å³
Starting moments: Σ|m| = 26 μB on 26 of 26 sites
SCF iter   1: F=-66986.298427 eV  dr2=5.27e1  M=0.076 μB ∫|m|=4.118 μB
SCF iter   2: F=-67006.190290 eV  dr2=1.74e1  M=0.000 μB ∫|m|=2.999 μB
SCF iter  11: F=-67014.494747 eV  dr2=3.39e-5  M=0.000 μB ∫|m|=0.025 μB
SCF iter  20: F=-67014.494797 eV  dr2=7.49e-11  M=0.000 μB ∫|m|=0.000 μB
SCF converged after 20 iterations
Magnetization: 0.0000 μB (107.0000 up, 107.0000 down)
Absolute magnetization: 0.0000 μB (∫|ρ↑−ρ↓|, with the PAW one-centre terms)
E sigma→0 (E₀):  -67014.494797 eV

Our DFT code, spin-polarised r²SCAN, polymorph S6, seeded moments: opposed 1 (some lines and columns)
Crystal: 26 atoms, lattice volume = 376.846 Å³
Starting moments: Σ|m| = 26 μB on 26 of 26 sites
SCF iter   1: F=-66984.876051 eV  dr2=5.31e1  M=0.000 μB ∫|m|=5.246 μB
SCF iter   2: F=-67005.668452 eV  dr2=1.74e1  M=0.000 μB ∫|m|=4.102 μB
SCF iter  11: F=-67014.494744 eV  dr2=3.26e-5  M=0.000 μB ∫|m|=0.022 μB
SCF iter  20: F=-67014.494797 eV  dr2=1.50e-10  M=0.000 μB ∫|m|=0.000 μB
SCF converged after 20 iterations
Magnetization: 0.0000 μB (107.0000 up, 107.0000 down)
Absolute magnetization: 0.0000 μB (∫|ρ↑−ρ↓|, with the PAW one-centre terms)
E sigma→0 (E₀):  -67014.494797 eV

Our DFT code, spin-polarised r²SCAN, polymorph S6, seeded moments: opposed 2 (some lines and columns)
Crystal: 26 atoms, lattice volume = 376.846 Å³
Starting moments: Σ|m| = 26 μB on 26 of 26 sites
SCF iter   1: F=-66985.089699 eV  dr2=5.29e1  M=0.000 μB ∫|m|=4.874 μB
SCF iter   2: F=-67005.720833 eV  dr2=1.74e1  M=0.000 μB ∫|m|=3.798 μB
SCF iter  11: F=-67014.494753 eV  dr2=2.97e-5  M=0.000 μB ∫|m|=0.019 μB
SCF iter  20: F=-67014.494797 eV  dr2=1.37e-10  M=0.000 μB ∫|m|=0.000 μB
SCF converged after 20 iterations
Magnetization: 0.0000 μB (107.0000 up, 107.0000 down)
Absolute magnetization: 0.0000 μB (∫|ρ↑−ρ↓|, with the PAW one-centre terms)
E sigma→0 (E₀):  -67014.494797 eV
